# Optical properties: NaZn2AsSe, polymorph F2-1

The nominal charges in NaZn2AsSe are Na +1, Zn +2, As -3 and Se -2.

Optical properties of NaZn2AsSe in polymorph F2-1
Structure: F2-1 (Cm), 30 atoms
Method: independent electrons in r²SCAN+rVV10, shifted by 0.40 eV to HSE06's gap
Left out: excitons, local fields (not in the ±; a field response has them), transitions that need a phonon, spin–orbit coupling in the spectrum, bands over 23 eV up
Not converged: absorption just above the edge, and so its onset and a film's efficiency
Not converged with the k-mesh: the permittivity and index
Not converged with the k-mesh: the birefringence


VASP, diagonal of the static dielectric tensor before the shift (principal values and birefringence use the whole tensor)
     E(ev)        X           Y           Z
    0.000000    7.807127    8.305356    6.938229

VASP, HSE06's levels at the band edges (eV)
 k-point     1 :       0.0000    0.0000    0.0000
  band No.  band energies     occupation
    155       2.9068      2.00000
    156       2.9080      2.00000
    157       4.0292      0.00000
    158       4.3345      0.00000

Direct transitions in r²SCAN+rVV10, with oscillator strengths f along x, y, z
lowest: 0.723 eV at Γ, (As p 68%, Zn p 14% and Zn d 14%) → (Zn s 47% and Se s 30%), f = 0.2881, 0.2883, 0.0000

First and highest prominent peaks of the mean ε₂ below 11 eV
2.94 eV: 3.24, As p → Zn s 21% and Se p → Zn s 10%
4.82 eV: 15.92, As p → Zn s 12% and Se p → Zn s 9%

Colour of daylight after 10 µm (CIELAB)
after the shift: L* 2, a* 16, b* 4
with no shift: L* 0, a* 0, b* 0

Values (± is the change between k-meshes, and at least the last digit; the spectrum's two meshes share their count along a₃)
Gap in r²SCAN+rVV10 (eV): 0.72
Gap in HSE06 (eV): 1.12 ± 0.05
Least direct gap after the shift (eV): 1.12 ± 0.05
Gap in HSE06 with r²SCAN's spin–orbit change (eV): 1.03 ± 0.05
Mean electronic permittivity after the shift: 7.16 ± 0.40
Most that the missing bands could add to it, by the sum rule: 0.77
Mean permittivity with no shift: 7.68
Mean index at 1550 nm: 2.706 ± 0.090
Birefringence at 1550 nm without local fields: 0.279 ± 0.308
Energy at which absorption first reaches 1 per µm (eV): 2.13 ± 0.47
Absorption 0.5 eV above the least direct gap (1/µm): 0.2 ± 0.2
Exciton's binding in the hydrogen model (meV): 28
Exciton's radius in the hydrogen model (Å): 36.2
Ideal solar efficiency of a 500 nm film (%): 11.0 ± 6.3
Solar limit of a perfect absorber with the same gap (%): 33.4 ± 0.1



Wall time and hardware
Rough PBE steps, only to start the orbitals (for the spectrum), in VASP at 600 eV, 30 atoms of F2-1 (Cm), 25 k-points, 195 bands: 217 s on 60 CPU cores (Intel(R) Xeon(R) Processor)
r²SCAN+rVV10, self-consistent (for the spectrum), in VASP at 600 eV, 30 atoms of F2-1 (Cm), 25 k-points, 195 bands: 422 s on 60 CPU cores (Intel(R) Xeon(R) Processor)
r²SCAN+rVV10, dielectric function at the held density (for the spectrum), in VASP at 600 eV, 30 atoms of F2-1 (Cm), 8 k-points, 360 bands: 213 s on 60 CPU cores (Intel(R) Xeon(R) Processor)
r²SCAN+rVV10, dielectric function at the held density (for the spectrum), in VASP at 600 eV, 30 atoms of F2-1 (Cm), 25 k-points, 360 bands: 733 s on 60 CPU cores (Intel(R) Xeon(R) Processor)
r²SCAN+rVV10, dipoles at single k-points at the held density (for the spectrum), in VASP at 600 eV, 30 atoms of F2-1 (Cm), 2 k-points, 240 bands: 78 s on 60 CPU cores (Intel(R) Xeon(R) Processor)
Rough PBE steps, only to start the orbitals (for HSE06's gap), in VASP at 500 eV, 30 atoms of F2-1 (Cm), 10 k-points, 185 bands: 56 s on 60 CPU cores (Intel(R) Xeon(R) Processor)
r²SCAN, self-consistent (for HSE06's gap), in VASP at 500 eV, 30 atoms of F2-1 (Cm), 10 k-points, 185 bands: 95 s on 60 CPU cores (Intel(R) Xeon(R) Processor)
r²SCAN, continued with the band edges' points (for HSE06's gap), in VASP at 500 eV, 30 atoms of F2-1 (Cm), 10 k-points, 183 bands: 75 s on 60 CPU cores (Intel(R) Xeon(R) Processor)
HSE06, self-consistent from converged r²SCAN orbitals (for HSE06's gap), in VASP at 500 eV, 30 atoms of F2-1 (Cm), 10 k-points, 180 bands: 2114 s on 60 CPU cores (Intel(R) Xeon(R) Processor)
Rough PBE steps, only to start the orbitals (for the error bar of HSE06's gap), in VASP at 500 eV, 30 atoms of F2-1 (Cm), 5 k-points, 195 bands: 285 s on 60 CPU cores (Intel(R) Xeon(R) Processor)
r²SCAN, self-consistent (for the error bar of HSE06's gap), in VASP at 500 eV, 30 atoms of F2-1 (Cm), 5 k-points, 195 bands: 427 s on 60 CPU cores (Intel(R) Xeon(R) Processor)
r²SCAN, continued with the band edges' points (for the error bar of HSE06's gap), in VASP at 500 eV, 30 atoms of F2-1 (Cm), 5 k-points, 183 bands: 263 s on 60 CPU cores (Intel(R) Xeon(R) Processor)
HSE06, self-consistent from converged r²SCAN orbitals (for the error bar of HSE06's gap), in VASP at 500 eV, 30 atoms of F2-1 (Cm), 5 k-points, 180 bands: 901 s on 60 CPU cores (Intel(R) Xeon(R) Processor)
Rough PBE steps, only to start the orbitals (for the spin–orbit change), in VASP at 500 eV, 30 atoms of F2-1 (Cm), 10 k-points, 185 bands: 50 s on 60 CPU cores (Intel(R) Xeon(R) Processor)
r²SCAN, self-consistent (for the spin–orbit change), in VASP at 500 eV, 30 atoms of F2-1 (Cm), 10 k-points, 185 bands: 84 s on 60 CPU cores (Intel(R) Xeon(R) Processor)
r²SCAN, continued with the band edges' points (for the spin–orbit change), in VASP at 500 eV, 30 atoms of F2-1 (Cm), 10 k-points, 183 bands: 62 s on 60 CPU cores (Intel(R) Xeon(R) Processor)
Rough PBE steps, only to start the orbitals of spinors (for the spin–orbit change), in VASP at 500 eV, 30 atoms of F2-1 (Cm), 16 k-points, 370 bands: 245 s on 60 CPU cores (Intel(R) Xeon(R) Processor)
r²SCAN with spin–orbit coupling, self-consistent (for the spin–orbit change), in VASP at 500 eV, 30 atoms of F2-1 (Cm), 16 k-points, 370 bands: 631 s on 60 CPU cores (Intel(R) Xeon(R) Processor)
r²SCAN with spin–orbit coupling, continued with the band edges' points (for the spin–orbit change), in VASP at 500 eV, 30 atoms of F2-1 (Cm), 16 k-points, 375 bands: 518 s on 60 CPU cores (Intel(R) Xeon(R) Processor)

Further known sources of error: the limited number of empty bands.
